# Tests for magnetic moments: LiSn2Pd2Cl9

The nominal charges in LiSn2Pd2Cl9 are Li +1, Sn +2, Pd +2 and Cl -1.

Our DFT code, spin-polarised r²SCAN+U with U in eV of Pd 5.05, polymorph S10 (state S9), seeded moments: free atoms (some lines and columns)
Crystal: 28 atoms, lattice volume = 757.124 Å³
Starting moments: Σ|m| = 8 μB on 4 of 28 sites
SCF iter   1: F=-72011.573428 eV  dr2=3.70e1  M=0.000 μB ∫|m|=2.009 μB
SCF iter   2: F=-72029.863814 eV  dr2=1.02e1  M=0.000 μB ∫|m|=1.911 μB
SCF iter  14: F=-72035.365294 eV  dr2=2.03e-5  M=0.000 μB ∫|m|=0.038 μB
SCF iter  26: F=-72035.365359 eV  dr2=7.73e-11  M=0.000 μB ∫|m|=0.000 μB
SCF converged after 26 iterations
Magnetization: 0.0000 μB (130.0000 up, 130.0000 down)
Absolute magnetization: 0.0001 μB (∫|ρ↑−ρ↓|, with the PAW one-centre terms)
E sigma→0 (E₀):  -72035.365359 eV

Our DFT code, spin-polarised r²SCAN+U with U in eV of Pd 5.05, polymorph S10 (state S9), seeded moments: nominal charges (some lines and columns)
Crystal: 28 atoms, lattice volume = 757.124 Å³
Starting moments: Σ|m| = 7.6 μB on 4 of 28 sites
SCF iter   1: dr2=2.45e1  M=3.830 μB ∫|m|=5.238 μB
SCF iter   2: dr2=1.06e1  M=4.003 μB ∫|m|=5.576 μB
SCF iter  18: F=-72035.281004 eV  dr2=1.17e-3  M=0.000 μB ∫|m|=1.556 μB
SCF iter  35: F=-72035.365359 eV  dr2=5.58e-11  M=0.000 μB ∫|m|=0.000 μB
SCF converged after 35 iterations
Magnetization: 0.0000 μB (130.0000 up, 130.0000 down)
Absolute magnetization: 0.0002 μB (∫|ρ↑−ρ↓|, with the PAW one-centre terms)
E sigma→0 (E₀):  -72035.365359 eV

Our DFT code, spin-polarised r²SCAN+U with U in eV of Pd 5.05, polymorph S10 (state S9), a start without moments: last state (some lines and columns)
Crystal: 28 atoms, lattice volume = 757.124 Å³
SCF iter   1: dr2=3.43e1  M=0.000 μB ∫|m|=0.000 μB
SCF iter   2: dr2=1.03e1  M=0.000 μB ∫|m|=0.000 μB
SCF iter   7: dr2=1.29e-3  M=0.000 μB ∫|m|=0.000 μB
SCF iter  13: F=-72035.365352 eV  dr2=1.01e-5  M=0.000 μB ∫|m|=0.000 μB
SCF converged after 13 iterations
Magnetization: 0.0000 μB (130.0000 up, 130.0000 down)
Absolute magnetization: 0.0000 μB (∫|ρ↑−ρ↓|, with the PAW one-centre terms)
E sigma→0 (E₀):  -72035.365352 eV

Our DFT code, spin-polarised r²SCAN+U with U in eV of Pd 4.14, polymorph S111, seeded moments: free atoms (some lines and columns)
Crystal: 14 atoms, lattice volume = 338.826 Å³
Starting moments: Σ|m| = 4 μB on 2 of 14 sites
SCF iter   1: F=-36014.270016 eV  dr2=6.38e0  M=0.000 μB ∫|m|=1.128 μB
SCF iter   2: F=-36016.550568 eV  dr2=2.66e0  M=0.000 μB ∫|m|=0.959 μB
SCF iter  11: F=-36017.765497 eV  dr2=2.77e-5  M=0.000 μB ∫|m|=0.058 μB
SCF iter  21: F=-36017.765926 eV  dr2=1.07e-10  M=0.000 μB ∫|m|=0.000 μB
SCF converged after 21 iterations
Magnetization: 0.0000 μB (65.0000 up, 65.0000 down)
Absolute magnetization: 0.0000 μB (∫|ρ↑−ρ↓|, with the PAW one-centre terms)
E sigma→0 (E₀):  -36017.765926 eV

Our DFT code, spin-polarised r²SCAN+U with U in eV of Pd 4.14, polymorph S111, seeded moments: nominal charges (some lines and columns)
Crystal: 14 atoms, lattice volume = 338.826 Å³
Starting moments: Σ|m| = 3.8 μB on 2 of 14 sites
SCF iter   1: dr2=7.15e0  M=3.000 μB ∫|m|=3.115 μB
SCF iter   2: dr2=3.81e0  M=3.000 μB ∫|m|=3.119 μB
SCF iter   9: dr2=6.69e-4  M=3.000 μB ∫|m|=3.204 μB
SCF iter  17: F=-36017.765926 eV  dr2=1.10e-10  M=0.000 μB ∫|m|=0.000 μB
SCF converged after 17 iterations
Magnetization: 0.0000 μB (65.0000 up, 65.0000 down)
Absolute magnetization: 0.0000 μB (∫|ρ↑−ρ↓|, with the PAW one-centre terms)
E sigma→0 (E₀):  -36017.765926 eV

Our DFT code, spin-polarised r²SCAN+U with U in eV of Pd 4.14, polymorph S111, a start without moments: last state (some lines and columns)
Crystal: 14 atoms, lattice volume = 338.826 Å³
SCF iter   1: dr2=6.10e0  M=0.000 μB ∫|m|=0.000 μB
SCF iter   2: dr2=2.76e0  M=0.000 μB ∫|m|=0.000 μB
SCF iter   5: dr2=4.07e-3  M=0.000 μB ∫|m|=0.000 μB
SCF iter   9: F=-36017.765926 eV  dr2=1.49e-7  M=0.000 μB ∫|m|=0.000 μB
SCF converged after 9 iterations
Magnetization: 0.0000 μB (65.0000 up, 65.0000 down)
Absolute magnetization: 0.0000 μB (∫|ρ↑−ρ↓|)
E sigma→0 (E₀):  -36017.765926 eV

Our DFT code, spin-polarised r²SCAN+U with U in eV of Pd 5.06, polymorph S2, seeded moments: free atoms (some lines and columns)
Crystal: 56 atoms, lattice volume = 1480.304 Å³
Starting moments: Σ|m| = 16 μB on 8 of 56 sites
SCF iter   1: F=-144023.658021 eV  dr2=7.30e1  M=0.000 μB ∫|m|=4.045 μB
SCF iter   2: F=-144059.780922 eV  dr2=2.02e1  M=0.000 μB ∫|m|=3.844 μB
SCF iter  14: F=-144070.683461 eV  dr2=4.47e-5  M=0.000 μB ∫|m|=0.094 μB
SCF iter  27: F=-144070.683656 eV  dr2=1.23e-10  M=0.000 μB ∫|m|=0.000 μB
SCF converged after 27 iterations
Magnetization: 0.0000 μB (260.0000 up, 260.0000 down)
Absolute magnetization: 0.0002 μB (∫|ρ↑−ρ↓|, with the PAW one-centre terms)
E sigma→0 (E₀):  -144070.683656 eV

Our DFT code, spin-polarised r²SCAN+U with U in eV of Pd 5.06, polymorph S2, seeded moments: nominal charges (some lines and columns)
Crystal: 56 atoms, lattice volume = 1480.304 Å³
Starting moments: Σ|m| = 15.2 μB on 8 of 56 sites
SCF iter   1: dr2=5.05e1  M=9.028 μB ∫|m|=11.075 μB
SCF iter   2: dr2=2.85e1  M=8.315 μB ∫|m|=11.068 μB
SCF iter  21: F=-144070.506067 eV  dr2=3.10e-1  M=0.000 μB ∫|m|=1.649 μB
SCF iter  40: F=-144070.683656 eV  dr2=1.62e-10  M=0.000 μB ∫|m|=0.000 μB
SCF converged after 40 iterations
Magnetization: 0.0000 μB (260.0000 up, 260.0000 down)
Absolute magnetization: 0.0001 μB (∫|ρ↑−ρ↓|, with the PAW one-centre terms)
E sigma→0 (E₀):  -144070.683656 eV

Our DFT code, spin-polarised r²SCAN+U with U in eV of Pd 5.06, polymorph S2, a start without moments: last state (some lines and columns)
Crystal: 56 atoms, lattice volume = 1480.304 Å³
SCF iter   1: dr2=6.75e1  M=0.000 μB ∫|m|=0.000 μB
SCF iter   2: dr2=2.07e1  M=0.000 μB ∫|m|=0.000 μB
SCF iter   7: dr2=2.65e-3  M=0.000 μB ∫|m|=0.000 μB
SCF iter  13: F=-144070.683642 eV  dr2=2.20e-5  M=0.000 μB ∫|m|=0.000 μB
SCF converged after 13 iterations
Magnetization: 0.0000 μB (260.0000 up, 260.0000 down)
Absolute magnetization: 0.0000 μB (∫|ρ↑−ρ↓|)
E sigma→0 (E₀):  -144070.683642 eV

Our DFT code, spin-polarised r²SCAN+U with U in eV of Pd 5.11, polymorph S3, seeded moments: free atoms (some lines and columns)
Crystal: 28 atoms, lattice volume = 744.363 Å³
Starting moments: Σ|m| = 8 μB on 4 of 28 sites
SCF iter   1: F=-72009.873989 eV  dr2=3.90e1  M=0.000 μB ∫|m|=1.992 μB
SCF iter   2: F=-72029.572475 eV  dr2=1.05e1  M=0.000 μB ∫|m|=1.905 μB
SCF iter  14: F=-72035.317131 eV  dr2=3.51e-5  M=0.000 μB ∫|m|=0.048 μB
SCF iter  26: F=-72035.317228 eV  dr2=8.56e-11  M=0.000 μB ∫|m|=0.000 μB
SCF converged after 26 iterations
Magnetization: 0.0000 μB (130.0000 up, 130.0000 down)
Absolute magnetization: 0.0001 μB (∫|ρ↑−ρ↓|, with the PAW one-centre terms)
E sigma→0 (E₀):  -72035.317228 eV

Our DFT code, spin-polarised r²SCAN+U with U in eV of Pd 5.11, polymorph S3, seeded moments: nominal charges (some lines and columns)
Crystal: 28 atoms, lattice volume = 744.363 Å³
Starting moments: Σ|m| = 7.6 μB on 4 of 28 sites
SCF iter   1: dr2=3.52e1  M=4.199 μB ∫|m|=5.311 μB
SCF iter   2: dr2=1.46e1  M=3.975 μB ∫|m|=5.506 μB
SCF iter  18: F=-72035.225885 eV  dr2=2.07e-3  M=0.000 μB ∫|m|=1.649 μB
SCF iter  35: F=-72035.317228 eV  dr2=1.31e-10  M=0.000 μB ∫|m|=0.000 μB
SCF converged after 35 iterations
Magnetization: 0.0000 μB (130.0000 up, 130.0000 down)
Absolute magnetization: 0.0001 μB (∫|ρ↑−ρ↓|, with the PAW one-centre terms)
E sigma→0 (E₀):  -72035.317228 eV

Our DFT code, spin-polarised r²SCAN+U with U in eV of Pd 5.11, polymorph S3, a start without moments: last state (some lines and columns)
Crystal: 28 atoms, lattice volume = 744.363 Å³
SCF iter   1: dr2=3.64e1  M=0.000 μB ∫|m|=0.000 μB
SCF iter   2: dr2=1.07e1  M=0.000 μB ∫|m|=0.000 μB
SCF iter   7: dr2=1.73e-3  M=0.000 μB ∫|m|=0.000 μB
SCF iter  13: F=-72035.317223 eV  dr2=8.59e-6  M=0.000 μB ∫|m|=0.000 μB
SCF converged after 13 iterations
Magnetization: 0.0000 μB (130.0000 up, 130.0000 down)
Absolute magnetization: 0.0000 μB (∫|ρ↑−ρ↓|)
E sigma→0 (E₀):  -72035.317223 eV

Our DFT code, spin-polarised r²SCAN+U with U in eV of Pd 5.12, polymorph S4, seeded moments: free atoms (some lines and columns)
Crystal: 42 atoms, lattice volume = 1109.849 Å³
Starting moments: Σ|m| = 12 μB on 6 of 42 sites
SCF iter   1: F=-108016.376048 eV  dr2=5.64e1  M=0.000 μB ∫|m|=3.009 μB
SCF iter   2: F=-108044.442971 eV  dr2=1.55e1  M=0.000 μB ∫|m|=2.870 μB
SCF iter  14: F=-108052.892663 eV  dr2=5.18e-5  M=0.000 μB ∫|m|=0.071 μB
SCF iter  27: F=-108052.892813 eV  dr2=3.56e-11  M=0.000 μB ∫|m|=0.000 μB
SCF converged after 27 iterations
Magnetization: 0.0000 μB (195.0000 up, 195.0000 down)
Absolute magnetization: 0.0002 μB (∫|ρ↑−ρ↓|, with the PAW one-centre terms)
E sigma→0 (E₀):  -108052.892813 eV

Our DFT code, spin-polarised r²SCAN+U with U in eV of Pd 5.12, polymorph S4, seeded moments: nominal charges (some lines and columns)
Crystal: 42 atoms, lattice volume = 1109.849 Å³
Starting moments: Σ|m| = 11.4 μB on 6 of 42 sites
SCF iter   1: dr2=3.88e1  M=6.124 μB ∫|m|=7.969 μB
SCF iter   2: dr2=2.05e1  M=6.003 μB ∫|m|=8.269 μB
SCF iter  19: F=-108052.768005 eV  dr2=1.72e-1  M=0.000 μB ∫|m|=1.553 μB
SCF iter  36: F=-108052.892813 eV  dr2=1.30e-9  M=0.000 μB ∫|m|=0.000 μB
SCF converged after 36 iterations
Magnetization: 0.0000 μB (195.0000 up, 195.0000 down)
Absolute magnetization: 0.0002 μB (∫|ρ↑−ρ↓|, with the PAW one-centre terms)
E sigma→0 (E₀):  -108052.892813 eV

Our DFT code, spin-polarised r²SCAN+U with U in eV of Pd 5.12, polymorph S4, a start without moments: last state (some lines and columns)
Crystal: 42 atoms, lattice volume = 1109.849 Å³
SCF iter   1: dr2=5.25e1  M=0.000 μB ∫|m|=0.000 μB
SCF iter   2: dr2=1.57e1  M=0.000 μB ∫|m|=0.000 μB
SCF iter   7: dr2=3.08e-3  M=0.000 μB ∫|m|=0.000 μB
SCF iter  13: F=-108052.892803 eV  dr2=1.53e-5  M=0.000 μB ∫|m|=0.000 μB
SCF converged after 13 iterations
Magnetization: 0.0000 μB (195.0000 up, 195.0000 down)
Absolute magnetization: 0.0000 μB (∫|ρ↑−ρ↓|, with the PAW one-centre terms)
E sigma→0 (E₀):  -108052.892803 eV

Our DFT code, spin-polarised r²SCAN+U with U in eV of Pd 5.13, polymorph S5, seeded moments: free atoms (some lines and columns)
Crystal: 42 atoms, lattice volume = 1128.765 Å³
Starting moments: Σ|m| = 12 μB on 6 of 42 sites
SCF iter   1: F=-108015.476668 eV  dr2=5.77e1  M=0.000 μB ∫|m|=2.993 μB
SCF iter   2: F=-108044.474046 eV  dr2=1.56e1  M=0.000 μB ∫|m|=2.865 μB
SCF iter  14: F=-108052.968637 eV  dr2=5.96e-5  M=0.000 μB ∫|m|=0.083 μB
SCF iter  26: F=-108052.968836 eV  dr2=9.19e-11  M=0.000 μB ∫|m|=0.000 μB
SCF converged after 26 iterations
Magnetization: 0.0000 μB (195.0000 up, 195.0000 down)
Absolute magnetization: 0.0002 μB (∫|ρ↑−ρ↓|, with the PAW one-centre terms)
E sigma→0 (E₀):  -108052.968836 eV

Our DFT code, spin-polarised r²SCAN+U with U in eV of Pd 5.13, polymorph S5, seeded moments: nominal charges (some lines and columns)
Crystal: 42 atoms, lattice volume = 1128.765 Å³
Starting moments: Σ|m| = 11.4 μB on 6 of 42 sites
SCF iter   1: dr2=4.67e1  M=6.093 μB ∫|m|=7.882 μB
SCF iter   2: dr2=2.06e1  M=6.117 μB ∫|m|=8.306 μB
SCF iter  19: F=-108052.651753 eV  dr2=3.85e-1  M=0.000 μB ∫|m|=2.174 μB
SCF iter  37: F=-108052.968836 eV  dr2=3.11e-9  M=0.000 μB ∫|m|=0.000 μB
SCF converged after 37 iterations
Magnetization: 0.0000 μB (195.0000 up, 195.0000 down)
Absolute magnetization: 0.0003 μB (∫|ρ↑−ρ↓|, with the PAW one-centre terms)
E sigma→0 (E₀):  -108052.968836 eV

Our DFT code, spin-polarised r²SCAN+U with U in eV of Pd 5.13, polymorph S5, a start without moments: last state (some lines and columns)
Crystal: 42 atoms, lattice volume = 1128.765 Å³
SCF iter   1: dr2=5.34e1  M=0.000 μB ∫|m|=0.000 μB
SCF iter   2: dr2=1.58e1  M=0.000 μB ∫|m|=0.000 μB
SCF iter   7: dr2=2.62e-3  M=0.000 μB ∫|m|=0.000 μB
SCF iter  13: F=-108052.968829 eV  dr2=1.06e-5  M=0.000 μB ∫|m|=0.000 μB
SCF converged after 13 iterations
Magnetization: 0.0000 μB (195.0000 up, 195.0000 down)
Absolute magnetization: 0.0000 μB (∫|ρ↑−ρ↓|)
E sigma→0 (E₀):  -108052.968829 eV

Our DFT code, spin-polarised r²SCAN+U with U in eV of Pd 5.13, polymorph S6, seeded moments: free atoms (some lines and columns)
Crystal: 42 atoms, lattice volume = 1114.166 Å³
Starting moments: Σ|m| = 12 μB on 6 of 42 sites
SCF iter   1: F=-108016.509511 eV  dr2=5.64e1  M=0.000 μB ∫|m|=3.002 μB
SCF iter   2: F=-108044.448217 eV  dr2=1.56e1  M=0.000 μB ∫|m|=2.870 μB
SCF iter  14: F=-108052.923161 eV  dr2=4.90e-5  M=0.000 μB ∫|m|=0.075 μB
SCF iter  26: F=-108052.923314 eV  dr2=7.84e-11  M=0.000 μB ∫|m|=0.000 μB
SCF converged after 26 iterations
Magnetization: 0.0000 μB (195.0000 up, 195.0000 down)
Absolute magnetization: 0.0002 μB (∫|ρ↑−ρ↓|, with the PAW one-centre terms)
E sigma→0 (E₀):  -108052.923314 eV

Our DFT code, spin-polarised r²SCAN+U with U in eV of Pd 5.13, polymorph S6, seeded moments: nominal charges (some lines and columns)
Crystal: 42 atoms, lattice volume = 1114.166 Å³
Starting moments: Σ|m| = 11.4 μB on 6 of 42 sites
SCF iter   1: dr2=3.74e1  M=6.119 μB ∫|m|=7.942 μB
SCF iter   2: dr2=2.02e1  M=5.973 μB ∫|m|=8.177 μB
SCF iter  19: F=-108052.769729 eV  dr2=2.24e-1  M=0.000 μB ∫|m|=1.577 μB
SCF iter  37: F=-108052.923314 eV  dr2=1.08e-9  M=0.000 μB ∫|m|=0.000 μB
SCF converged after 37 iterations
Magnetization: 0.0000 μB (195.0000 up, 195.0000 down)
Absolute magnetization: 0.0002 μB (∫|ρ↑−ρ↓|, with the PAW one-centre terms)
E sigma→0 (E₀):  -108052.923314 eV

Our DFT code, spin-polarised r²SCAN+U with U in eV of Pd 5.13, polymorph S6, a start without moments: last state (some lines and columns)
Crystal: 42 atoms, lattice volume = 1114.166 Å³
SCF iter   1: dr2=5.24e1  M=0.000 μB ∫|m|=0.000 μB
SCF iter   2: dr2=1.58e1  M=0.000 μB ∫|m|=0.000 μB
SCF iter   7: dr2=2.40e-3  M=0.000 μB ∫|m|=0.000 μB
SCF iter  13: F=-108052.923307 eV  dr2=1.19e-5  M=0.000 μB ∫|m|=0.000 μB
SCF converged after 13 iterations
Magnetization: 0.0000 μB (195.0000 up, 195.0000 down)
Absolute magnetization: 0.0000 μB (∫|ρ↑−ρ↓|)
E sigma→0 (E₀):  -108052.923307 eV

Our DFT code, spin-polarised r²SCAN+U with U in eV of Pd 5.11, polymorph S7, seeded moments: free atoms (some lines and columns)
Crystal: 28 atoms, lattice volume = 741.098 Å³
Starting moments: Σ|m| = 8 μB on 4 of 28 sites
SCF iter   1: F=-72011.886209 eV  dr2=3.62e1  M=0.000 μB ∫|m|=2.027 μB
SCF iter   2: F=-72029.848037 eV  dr2=1.01e1  M=0.000 μB ∫|m|=1.926 μB
SCF iter  14: F=-72035.260605 eV  dr2=3.35e-5  M=0.000 μB ∫|m|=0.049 μB
SCF iter  26: F=-72035.260712 eV  dr2=5.20e-11  M=0.000 μB ∫|m|=0.000 μB
SCF converged after 26 iterations
Magnetization: 0.0000 μB (130.0000 up, 130.0000 down)
Absolute magnetization: 0.0000 μB (∫|ρ↑−ρ↓|, with the PAW one-centre terms)
E sigma→0 (E₀):  -72035.260712 eV

Our DFT code, spin-polarised r²SCAN+U with U in eV of Pd 5.11, polymorph S7, seeded moments: nominal charges (some lines and columns)
Crystal: 28 atoms, lattice volume = 741.098 Å³
Starting moments: Σ|m| = 7.6 μB on 4 of 28 sites
SCF iter   1: dr2=2.62e1  M=4.770 μB ∫|m|=5.626 μB
SCF iter   2: dr2=1.45e1  M=4.146 μB ∫|m|=5.541 μB
SCF iter  19: F=-72035.176434 eV  dr2=1.04e-1  M=0.000 μB ∫|m|=1.097 μB
SCF iter  36: F=-72035.260712 eV  dr2=5.57e-10  M=0.000 μB ∫|m|=0.000 μB
SCF converged after 36 iterations
Magnetization: 0.0000 μB (130.0000 up, 130.0000 down)
Absolute magnetization: 0.0001 μB (∫|ρ↑−ρ↓|, with the PAW one-centre terms)
E sigma→0 (E₀):  -72035.260712 eV

Our DFT code, spin-polarised r²SCAN+U with U in eV of Pd 5.11, polymorph S7, a start without moments: last state (some lines and columns)
Crystal: 28 atoms, lattice volume = 741.098 Å³
SCF iter   1: dr2=3.35e1  M=0.000 μB ∫|m|=0.000 μB
SCF iter   2: dr2=1.02e1  M=0.000 μB ∫|m|=0.000 μB
SCF iter   7: dr2=1.72e-3  M=0.000 μB ∫|m|=0.000 μB
SCF iter  13: F=-72035.260704 eV  dr2=1.21e-5  M=0.000 μB ∫|m|=0.000 μB
SCF converged after 13 iterations
Magnetization: 0.0000 μB (130.0000 up, 130.0000 down)
Absolute magnetization: 0.0000 μB (∫|ρ↑−ρ↓|, with the PAW one-centre terms)
E sigma→0 (E₀):  -72035.260704 eV

Our DFT code, spin-polarised r²SCAN+U with U in eV of Pd 5.06, polymorph S8, seeded moments: free atoms (some lines and columns)
Crystal: 28 atoms, lattice volume = 743.004 Å³
Starting moments: Σ|m| = 8 μB on 4 of 28 sites
SCF iter   1: F=-72012.279615 eV  dr2=3.58e1  M=0.000 μB ∫|m|=2.034 μB
SCF iter   2: F=-72029.974619 eV  dr2=9.97e0  M=0.000 μB ∫|m|=1.930 μB
SCF iter  14: F=-72035.320944 eV  dr2=2.28e-5  M=0.000 μB ∫|m|=0.044 μB
SCF iter  26: F=-72035.321030 eV  dr2=1.01e-10  M=0.000 μB ∫|m|=0.000 μB
SCF converged after 26 iterations
Magnetization: 0.0000 μB (130.0000 up, 130.0000 down)
Absolute magnetization: 0.0001 μB (∫|ρ↑−ρ↓|, with the PAW one-centre terms)
E sigma→0 (E₀):  -72035.321030 eV

Our DFT code, spin-polarised r²SCAN+U with U in eV of Pd 5.06, polymorph S8, seeded moments: nominal charges (some lines and columns)
Crystal: 28 atoms, lattice volume = 743.004 Å³
Starting moments: Σ|m| = 7.6 μB on 4 of 28 sites
SCF iter   1: dr2=2.47e1  M=4.519 μB ∫|m|=5.507 μB
SCF iter   2: dr2=1.81e1  M=4.540 μB ∫|m|=5.634 μB
SCF iter  22: F=-72035.210929 eV  dr2=6.73e-2  M=0.000 μB ∫|m|=1.514 μB
SCF iter  43: F=-72035.321030 eV  dr2=1.68e-9  M=0.000 μB ∫|m|=0.000 μB
SCF converged after 43 iterations
Magnetization: 0.0000 μB (130.0000 up, 130.0000 down)
Absolute magnetization: 0.0001 μB (∫|ρ↑−ρ↓|, with the PAW one-centre terms)
E sigma→0 (E₀):  -72035.321030 eV

Our DFT code, spin-polarised r²SCAN+U with U in eV of Pd 5.06, polymorph S8, a start without moments: last state (some lines and columns)
Crystal: 28 atoms, lattice volume = 743.004 Å³
SCF iter   1: dr2=3.31e1  M=0.000 μB ∫|m|=0.000 μB
SCF iter   2: dr2=1.01e1  M=0.000 μB ∫|m|=0.000 μB
SCF iter   7: dr2=5.26e-4  M=0.000 μB ∫|m|=0.000 μB
SCF iter  13: F=-72035.321024 eV  dr2=8.46e-6  M=0.000 μB ∫|m|=0.000 μB
SCF converged after 13 iterations
Magnetization: 0.0000 μB (130.0000 up, 130.0000 down)
Absolute magnetization: 0.0000 μB (∫|ρ↑−ρ↓|)
E sigma→0 (E₀):  -72035.321024 eV
